# A search for the first reaction for S69: Be2VBr8

Its self-consistent runs, the preliminary ones and those for corrections included. Energies and band edges depend on the cutoff and k-points, and different programs and functionals share no zero
| Program | Functional | Cutoff (eV) | Cell | Å³/atom | k-points | Energy (eV) | Pressure (GPa) | Largest force (eV/Å) |
| --- | --- | --- | --- | --- | --- | --- | --- | --- |
| VASP | r2scan+rvv10 (spin) | 500 | Be2Br4 | 28.500 | 11 | −67.76746 |  | 0.0658 |
| VASP | r2scan+rvv10 | 600 | Be2Br4 | 26.728 | 6 | −67.77879 | −0.026 | 0.0016 |
| VASP | r2scan+rvv10 | 600 | Be2Br4 | 26.728 | 30 | −67.79640 | −0.082 | 0.0155 |
| VASP | r2scan+rvv10 (spin) | 500 | V2Br6 | 29.752 | 5 | −119.15554 |  | 0.1974 |
| VASP | r2scan+rvv10 (spin) | 600 | V2Br6 | 27.795 | 5 | −119.16826 | −0.021 | 0.0040 |
| VASP | r2scan+rvv10 (spin) | 600 | V2Br6 | 27.795 | 24 | −119.03781 | −0.106 | 0.2297 |
| VASP | r2scan+rvv10 | 500 | V2Br6 | 27.795 | 14 | −116.55772 |  | 0.1797 |
| VASP | r2scan+rvv10 (spin) | 500 | V2Br6 | 27.795 | 14 | −119.00488 |  | 0.2319 |
| VASP | r2scan+rvv10 (spin) | 500 | V2Br6 | 27.795 | 14 | −118.85414 |  | 0.1923 |
| VASP | r2scan+rvv10 (spin) | 500 | V4Br12 | 27.795 | 8 | −237.96611 |  | 0.2260 |
| VASP | r2scan+rvv10 (spin) | 500 | V4Br12 | 27.795 | 8 | −237.71246 |  | 0.1921 |
| VASP | r2scan+rvv10 (spin) | 500 | V4Br12 | 27.795 | 20 | −238.54354 |  | 0.3694 |
| VASP | r2scan+rvv10 (spin) | 500 | V4Br12 | 27.795 | 20 | −238.08506 |  | 0.2170 |
| VASP | r2scan+rvv10 (spin) | 600 | V4Br12 | 27.405 | 10 | −238.75613 | −0.022 | 0.0035 |
| VASP | r2scan+rvv10 (spin) | 600 | V4Br12 | 27.405 | 26 | −238.75949 | 0.015 | 0.0049 |
| VASP | r2scan+rvv10 (spin) | 500 | V1Br4 | 30.481 | 14 | −72.63949 |  | 0.0452 |
| VASP | r2scan+rvv10 (spin) | 600 | V1Br4 | 27.547 | 14 | −72.73721 | 0.029 | 0.0104 |
| VASP | r2scan+rvv10 (spin) | 600 | V1Br4 | 27.614 | 14 | −72.73727 | −0.002 | 0.0013 |
| VASP | r2scan+rvv10 (spin) | 600 | V1Br4 | 27.614 | 64 | −72.73831 | 0.024 | 0.0016 |
| VASP | r2scan+rvv10 | 500 | V1Br4 | 27.614 | 21 | −72.11377 |  | 0.0756 |
| VASP | r2scan+rvv10 (spin) | 500 | V1Br4 | 27.614 | 21 | −72.72122 |  | 0.0040 |
| VASP | r2scan+rvv10 (spin) | 500 | V2Br8 | 27.614 | 14 | −145.42291 |  | 0.0527 |
| VASP | r2scan+rvv10 (spin) | 500 | V1Br4 | 27.614 | 25 | −72.72122 |  | 0.0051 |
| VASP | r2scan+rvv10 (spin) | 500 | V2Br8 | 27.614 | 12 | −145.43766 |  | 0.0090 |
| VASP | r2scan+rvv10 (spin) | 500 | V2Br8 | 27.614 | 14 | −145.42042 |  | 0.0480 |
| VASP | r2scan+rvv10 (spin) | 500 | V1Br4 | 27.614 | 26 | −72.72115 |  | 0.0061 |
| VASP | r2scan+rvv10 (spin) | 500 | V2Br8 | 27.614 | 15 | −145.44093 |  | 0.0054 |
| VASP | r2scan+rvv10 (spin) | 600 | V1Br4 | 27.614 | 46 | −72.73826 | 0.022 | 0.0016 |
| VASP | r2scan+rvv10 (spin) | 500 | V1Br4 | 30.481 | 30 | −72.64043 |  | 0.0454 |
| VASP | r2scan+rvv10 (spin) | 500 | V2Br8 | 30.481 | 18 | −145.29138 |  | 0.0532 |
| VASP | r2scan+rvv10 (spin) | 500 | V1Br4 | 30.481 | 35 | −72.64045 |  | 0.0459 |
| VASP | r2scan+rvv10 (spin) | 500 | C40Br32 | 24.238 | 3 | −791.82205 |  | 0.2562 |
| VASP | r2scan+rvv10 | 600 | C40Br32 | 20.235 | 3 | −793.21671 | −0.005 | 0.0028 |
| VASP | r2scan+rvv10 | 600 | C40Br32 | 20.229 | 3 | −793.21832 | −0.001 | 0.0010 |
| VASP | r2scan+rvv10 | 600 | C40Br32 | 20.229 | 9 | −793.23071 | −0.033 | 0.0055 |
